# Tests for magnetic moments: SrCoCu3O4

The nominal charges in SrCoCu3O4 are Sr +2, Co +3, Cu +1 and O -2.

Our DFT code, spin-polarised r²SCAN+U with U in eV of Co 4.92, Cu 6.71, polymorph F1 (state F1-1), seeded moments: free atoms (some lines and columns)
Crystal: 18 atoms, lattice volume = 242.845 Å³
Starting moments: Σ|m| = 10.43 μB on 12 of 18 sites
SCF iter   1: F=-61688.645165 eV  dr2=1.58e1  M=8.000 μB ∫|m|=8.120 μB
SCF iter   2: F=-61699.025393 eV  dr2=3.55e0  M=8.000 μB ∫|m|=8.205 μB
SCF iter  11: F=-61702.873767 eV  dr2=2.70e-2  M=8.000 μB ∫|m|=8.318 μB
SCF iter  21: F=-61702.917046 eV  dr2=2.40e-6  M=8.000 μB ∫|m|=8.305 μB
SCF converged after 21 iterations
Magnetization: 8.0000 μB (112.0000 up, 104.0000 down)
Absolute magnetization: 8.2743 μB (∫|ρ↑−ρ↓|, with the PAW one-centre terms)
E sigma→0 (E₀):  -61702.917046 eV

Our DFT code, spin-polarised r²SCAN+U with U in eV of Co 4.92, Cu 6.71, polymorph F1 (state F1-1), seeded moments: nominal charges (some lines and columns)
Crystal: 18 atoms, lattice volume = 242.845 Å³
Starting moments: Σ|m| = 8.96 μB on 10 of 18 sites
SCF iter   1: dr2=1.14e1  M=8.000 μB ∫|m|=8.042 μB
SCF iter   2: dr2=6.70e0  M=8.000 μB ∫|m|=8.040 μB
SCF iter  16: F=-61700.399006 eV  dr2=3.68e0  M=8.000 μB ∫|m|=8.272 μB
SCF iter  31: F=-61702.916976 eV  dr2=4.65e-6  M=8.000 μB ∫|m|=8.305 μB
SCF converged after 31 iterations
Magnetization: 8.0000 μB (112.0000 up, 104.0000 down)
Absolute magnetization: 8.2747 μB (∫|ρ↑−ρ↓|, with the PAW one-centre terms)
E sigma→0 (E₀):  -61702.916976 eV

Our DFT code, spin-polarised r²SCAN+U with U in eV of Co 4.92, Cu 6.71, polymorph F1 (state F1-1), seeded moments: last state (some lines and columns)
Crystal: 18 atoms, lattice volume = 242.845 Å³
Starting moments: Σ|m| = 7.56 μB on 12 of 18 sites
SCF iter   1: dr2=2.40e1  M=8.000 μB ∫|m|=8.070 μB
SCF iter   2: dr2=4.39e0  M=8.000 μB ∫|m|=8.140 μB
SCF iter   9: dr2=3.07e-3  M=8.000 μB ∫|m|=8.301 μB
SCF iter  16: F=-61702.917047 eV  dr2=4.09e-6  M=8.000 μB ∫|m|=8.305 μB
SCF converged after 16 iterations
Magnetization: 8.0000 μB (112.0000 up, 104.0000 down)
Absolute magnetization: 8.2745 μB (∫|ρ↑−ρ↓|, with the PAW one-centre terms)
E sigma→0 (E₀):  -61702.917047 eV

Our DFT code, spin-polarised r²SCAN+U with U in eV of Co 5.07, polymorph F2 (state F2-1), seeded moments: free atoms (some lines and columns)
Crystal: 36 atoms, lattice volume = 472.791 Å³
Starting moments: Σ|m| = 17.04 μB on 10 of 36 sites
SCF iter   1: F=-123291.648011 eV  dr2=1.49e2  M=10.790 μB ∫|m|=11.602 μB
SCF iter   2: F=-123189.016218 eV  dr2=2.61e2  M=13.333 μB ∫|m|=13.833 μB
SCF iter  24: F=-123417.407069 eV  dr2=7.68e-5  M=10.650 μB ∫|m|=13.639 μB
SCF iter  47: F=-123417.437159 eV  dr2=3.01e-6  M=10.633 μB ∫|m|=13.641 μB
SCF converged after 47 iterations
Magnetization: 10.6333 μB (221.3167 up, 210.6833 down)
Absolute magnetization: 13.6426 μB (∫|ρ↑−ρ↓|, with the PAW one-centre terms)
E sigma→0 (E₀):  -123417.435612 eV

Our DFT code, spin-polarised r²SCAN+U with U in eV of Co 5.07, polymorph F2 (state F2-1), seeded moments: nominal charges (some lines and columns)
Crystal: 36 atoms, lattice volume = 472.791 Å³
Starting moments: Σ|m| = 16.24 μB on 10 of 36 sites
SCF iter   1: dr2=6.15e1  M=13.333 μB ∫|m|=13.681 μB
SCF iter   2: dr2=5.53e1  M=14.344 μB ∫|m|=15.000 μB
SCF iter  11: F=-123413.081202 eV  dr2=6.03e0  M=13.069 μB ∫|m|=13.501 μB
SCF iter  21: F=-123417.445635 eV  dr2=9.22e-7  M=13.343 μB ∫|m|=13.737 μB
SCF converged after 21 iterations
Magnetization: 13.3430 μB (222.6715 up, 209.3285 down)
Absolute magnetization: 13.7389 μB (∫|ρ↑−ρ↓|, with the PAW one-centre terms)
E sigma→0 (E₀):  -123417.444516 eV

Our DFT code, spin-polarised r²SCAN+U with U in eV of Co 5.07, polymorph F2 (state F2-1), seeded moments: last state (some lines and columns)
Crystal: 36 atoms, lattice volume = 472.791 Å³
Starting moments: Σ|m| = 12.36 μB on 12 of 36 sites
SCF iter   1: dr2=9.00e1  M=10.667 μB ∫|m|=10.952 μB
SCF iter   2: dr2=4.41e1  M=11.102 μB ∫|m|=11.798 μB
SCF iter  11: F=-123417.332389 eV  dr2=2.46e-1  M=13.335 μB ∫|m|=13.721 μB
SCF iter  21: F=-123417.445512 eV  dr2=1.32e-5  M=13.342 μB ∫|m|=13.736 μB
SCF converged after 21 iterations
Magnetization: 13.3419 μB (222.6710 up, 209.3290 down)
Absolute magnetization: 13.7371 μB (∫|ρ↑−ρ↓|, with the PAW one-centre terms)
E sigma→0 (E₀):  -123417.444415 eV

Our DFT code, spin-polarised r²SCAN+U with U in eV of Co 5.99, polymorph S73, seeded moments: free atoms (some lines and columns)
Crystal: 18 atoms, lattice volume = 250.035 Å³
Starting moments: Σ|m| = 10.02 μB on 14 of 18 sites
SCF iter   1: F=-61701.418903 eV  dr2=6.80e0  M=8.000 μB ∫|m|=8.046 μB
SCF iter   2: F=-61704.331045 eV  dr2=4.35e0  M=8.000 μB ∫|m|=8.068 μB
SCF iter  42: F=-61706.032700 eV  dr2=1.18e-5  M=8.000 μB ∫|m|=8.169 μB
SCF iter  83: F=-61706.034213 eV  dr2=2.67e-6  M=8.000 μB ∫|m|=8.169 μB
SCF converged after 83 iterations
Magnetization: 8.0000 μB (112.0000 up, 104.0000 down)
Absolute magnetization: 8.1706 μB (∫|ρ↑−ρ↓|, with the PAW one-centre terms)
E sigma→0 (E₀):  -61706.034213 eV

Our DFT code, spin-polarised r²SCAN+U with U in eV of Co 5.99, polymorph S73, seeded moments: nominal charges (some lines and columns)
Crystal: 18 atoms, lattice volume = 250.035 Å³
Starting moments: Σ|m| = 9.62 μB on 14 of 18 sites
SCF iter   1: dr2=9.45e0  M=8.000 μB ∫|m|=8.065 μB
SCF iter   2: dr2=4.86e0  M=8.000 μB ∫|m|=8.052 μB
SCF iter  24: F=-61705.831005 eV  dr2=2.78e-1  M=7.945 μB ∫|m|=8.096 μB
SCF iter  47: F=-61706.742890 eV  dr2=4.77e-6  M=7.998 μB ∫|m|=8.173 μB
SCF converged after 47 iterations
Magnetization: 7.9979 μB (111.9990 up, 104.0010 down)
Absolute magnetization: 8.1694 μB (∫|ρ↑−ρ↓|, with the PAW one-centre terms)
E sigma→0 (E₀):  -61706.738135 eV

Our DFT code, spin-polarised r²SCAN+U with U in eV of Co 5.99, polymorph S73, seeded moments: last state (some lines and columns)
Crystal: 18 atoms, lattice volume = 250.035 Å³
Starting moments: Σ|m| = 6.54 μB on 8 of 18 sites
SCF iter   1: dr2=2.12e1  M=4.924 μB ∫|m|=6.065 μB
SCF iter   2: dr2=6.23e0  M=4.404 μB ∫|m|=6.620 μB
SCF iter  11: F=-61706.967530 eV  dr2=1.13e-2  M=4.000 μB ∫|m|=7.295 μB
SCF iter  20: F=-61706.976222 eV  dr2=1.01e-5  M=4.000 μB ∫|m|=7.347 μB
SCF converged after 20 iterations
Magnetization: 4.0000 μB (110.0000 up, 106.0000 down)
Absolute magnetization: 7.3518 μB (∫|ρ↑−ρ↓|, with the PAW one-centre terms)
E sigma→0 (E₀):  -61706.971479 eV

Our DFT code, spin-polarised r²SCAN+U with U in eV of Co 6.34, polymorph S108, seeded moments: free atoms (some lines and columns)
Crystal: 36 atoms, lattice volume = 511.906 Å³
Starting moments: Σ|m| = 19.95 μB on 28 of 36 sites
SCF iter   1: F=-123395.183391 eV  dr2=2.13e1  M=16.000 μB ∫|m|=16.116 μB
SCF iter   2: F=-123403.400870 eV  dr2=1.37e1  M=16.000 μB ∫|m|=16.116 μB
SCF iter  12: F=-123412.020712 eV  dr2=4.90e-2  M=15.884 μB ∫|m|=16.166 μB
SCF iter  23: F=-123412.999102 eV  dr2=3.72e-6  M=13.599 μB ∫|m|=14.923 μB
SCF converged after 23 iterations
Magnetization: 13.5990 μB (222.7995 up, 209.2005 down)
Absolute magnetization: 14.9763 μB (∫|ρ↑−ρ↓|, with the PAW one-centre terms)
E sigma→0 (E₀):  -123412.994473 eV

Our DFT code, spin-polarised r²SCAN+U with U in eV of Co 6.34, polymorph S108, seeded moments: nominal charges (some lines and columns)
Crystal: 36 atoms, lattice volume = 511.906 Å³
Starting moments: Σ|m| = 19.15 μB on 28 of 36 sites
SCF iter   1: dr2=2.01e1  M=16.000 μB ∫|m|=16.148 μB
SCF iter   2: dr2=1.03e1  M=16.000 μB ∫|m|=16.104 μB
SCF iter  10: F=-123410.387082 eV  dr2=3.68e-1  M=16.000 μB ∫|m|=16.228 μB
SCF iter  18: F=-123413.336738 eV  dr2=5.98e-6  M=11.761 μB ∫|m|=14.954 μB
SCF converged after 18 iterations
Magnetization: 11.7610 μB (221.8805 up, 210.1195 down)
Absolute magnetization: 14.9614 μB (∫|ρ↑−ρ↓|, with the PAW one-centre terms)
E sigma→0 (E₀):  -123413.329946 eV

Our DFT code, spin-polarised r²SCAN+U with U in eV of Co 6.34, polymorph S108, seeded moments: last state (some lines and columns)
Crystal: 36 atoms, lattice volume = 511.906 Å³
Starting moments: Σ|m| = 12.65 μB on 15 of 36 sites
SCF iter   1: dr2=4.44e1  M=10.264 μB ∫|m|=12.053 μB
SCF iter   2: dr2=1.31e1  M=9.096 μB ∫|m|=13.048 μB
SCF iter  11: F=-123413.538865 eV  dr2=9.22e-2  M=8.000 μB ∫|m|=14.612 μB
SCF iter  21: F=-123413.568246 eV  dr2=1.76e-5  M=8.000 μB ∫|m|=14.715 μB
SCF converged after 21 iterations
Magnetization: 8.0000 μB (220.0000 up, 212.0000 down)
Absolute magnetization: 14.7292 μB (∫|ρ↑−ρ↓|, with the PAW one-centre terms)
E sigma→0 (E₀):  -123413.561301 eV

Our DFT code, spin-polarised r²SCAN+U with U in eV of Co 6.45, polymorph S134, seeded moments: free atoms (some lines and columns)
Crystal: 36 atoms, lattice volume = 515.154 Å³
Starting moments: Σ|m| = 19.75 μB on 26 of 36 sites
SCF iter   1: F=-123399.336400 eV  dr2=1.59e1  M=16.000 μB ∫|m|=16.098 μB
SCF iter   2: F=-123406.681728 eV  dr2=1.05e1  M=16.000 μB ∫|m|=16.117 μB
SCF iter   9: F=-123411.393787 eV  dr2=1.03e-2  M=16.000 μB ∫|m|=16.245 μB
SCF iter  17: F=-123412.522660 eV  dr2=1.35e-6  M=14.199 μB ∫|m|=14.615 μB
SCF converged after 17 iterations
Magnetization: 14.1986 μB (223.0993 up, 208.9007 down)
Absolute magnetization: 14.6840 μB (∫|ρ↑−ρ↓|, with the PAW one-centre terms)
E sigma→0 (E₀):  -123412.516133 eV

Our DFT code, spin-polarised r²SCAN+U with U in eV of Co 6.45, polymorph S134, seeded moments: nominal charges (some lines and columns)
Crystal: 36 atoms, lattice volume = 515.154 Å³
Starting moments: Σ|m| = 18.95 μB on 26 of 36 sites
SCF iter   1: dr2=2.03e1  M=16.000 μB ∫|m|=16.125 μB
SCF iter   2: dr2=1.04e1  M=16.000 μB ∫|m|=16.084 μB
SCF iter  10: F=-123410.226847 eV  dr2=2.88e-1  M=16.000 μB ∫|m|=16.210 μB
SCF iter  18: F=-123412.522661 eV  dr2=1.20e-6  M=14.197 μB ∫|m|=14.613 μB
SCF converged after 18 iterations
Magnetization: 14.1969 μB (223.0985 up, 208.9015 down)
Absolute magnetization: 14.6825 μB (∫|ρ↑−ρ↓|, with the PAW one-centre terms)
E sigma→0 (E₀):  -123412.516129 eV

Our DFT code, spin-polarised r²SCAN+U with U in eV of Co 6.45, polymorph S134, seeded moments: last state (some lines and columns)
Crystal: 36 atoms, lattice volume = 515.154 Å³
Starting moments: Σ|m| = 12.85 μB on 18 of 36 sites
SCF iter   1: dr2=4.00e1  M=10.169 μB ∫|m|=12.057 μB
SCF iter   2: dr2=1.18e1  M=9.356 μB ∫|m|=12.952 μB
SCF iter  11: F=-123413.212510 eV  dr2=1.06e-1  M=8.000 μB ∫|m|=14.628 μB
SCF iter  20: F=-123413.249497 eV  dr2=1.59e-5  M=8.000 μB ∫|m|=14.715 μB
SCF converged after 20 iterations
Magnetization: 8.0000 μB (220.0000 up, 212.0000 down)
Absolute magnetization: 14.7315 μB (∫|ρ↑−ρ↓|, with the PAW one-centre terms)
E sigma→0 (E₀):  -123413.242894 eV

Our DFT code, spin-polarised r²SCAN+U with U in eV of Co 5.0, Cu 7.09, polymorph S14, seeded moments: free atoms (some lines and columns)
Crystal: 36 atoms, lattice volume = 470.477 Å³
Starting moments: Σ|m| = 18.23 μB on 12 of 36 sites
SCF iter   1: F=-123331.444869 eV  dr2=8.28e1  M=12.997 μB ∫|m|=13.787 μB
SCF iter   2: F=-123344.082878 eV  dr2=7.20e1  M=14.503 μB ∫|m|=15.005 μB
SCF iter  39: F=-123403.189313 eV  dr2=2.12e-4  M=12.000 μB ∫|m|=15.882 μB
SCF iter  76: F=-123403.181948 eV  dr2=4.44e-6  M=12.000 μB ∫|m|=15.882 μB
SCF converged after 76 iterations
Magnetization: 12.0000 μB (222.0000 up, 210.0000 down)
Absolute magnetization: 15.8701 μB (∫|ρ↑−ρ↓|, with the PAW one-centre terms)
E sigma→0 (E₀):  -123403.181947 eV

Our DFT code, spin-polarised r²SCAN+U with U in eV of Co 5.0, Cu 7.09, polymorph S14, seeded moments: nominal charges (some lines and columns)
Crystal: 36 atoms, lattice volume = 470.477 Å³
Starting moments: Σ|m| = 15.71 μB on 8 of 36 sites
SCF iter   1: dr2=4.19e1  M=14.646 μB ∫|m|=15.157 μB
SCF iter   2: dr2=1.85e1  M=14.488 μB ∫|m|=15.042 μB
SCF iter  45: F=-123403.073733 eV  dr2=2.37e-4  M=14.000 μB ∫|m|=16.283 μB
SCF iter  89: F=-123403.056039 eV  dr2=5.81e-6  M=14.000 μB ∫|m|=16.289 μB
SCF converged after 89 iterations
Magnetization: 14.0000 μB (223.0000 up, 209.0000 down)
Absolute magnetization: 16.2652 μB (∫|ρ↑−ρ↓|, with the PAW one-centre terms)
E sigma→0 (E₀):  -123403.056039 eV

Our DFT code, spin-polarised r²SCAN+U with U in eV of Co 5.0, Cu 7.09, polymorph S14, seeded moments: last state (some lines and columns)
Crystal: 36 atoms, lattice volume = 470.477 Å³
Starting moments: Σ|m| = 13.75 μB on 11 of 36 sites
SCF iter   1: dr2=9.27e1  M=12.986 μB ∫|m|=13.590 μB
SCF iter   2: dr2=1.97e1  M=16.000 μB ∫|m|=16.150 μB
SCF iter   9: dr2=9.22e-3  M=15.997 μB ∫|m|=16.433 μB
SCF iter  16: F=-123404.141892 eV  dr2=2.66e-5  M=15.992 μB ∫|m|=16.485 μB
SCF converged after 16 iterations
Magnetization: 15.9923 μB (223.9961 up, 208.0039 down)
Absolute magnetization: 16.4312 μB (∫|ρ↑−ρ↓|, with the PAW one-centre terms)
E sigma→0 (E₀):  -123404.141556 eV

Our DFT code, spin-polarised r²SCAN+U with U in eV of Co 6.6, Cu 7.77, polymorph S17, seeded moments: free atoms (some lines and columns)
Crystal: 36 atoms, lattice volume = 467.837 Å³
Starting moments: Σ|m| = 19.16 μB on 18 of 36 sites
SCF iter   1: F=-123271.332777 eV  dr2=1.48e2  M=16.324 μB ∫|m|=16.688 μB
SCF iter   2: F=-123245.434099 eV  dr2=1.71e2  M=14.666 μB ∫|m|=14.945 μB
SCF iter  40: F=-123402.308625 eV  dr2=6.47e-4  M=14.000 μB ∫|m|=16.152 μB
SCF iter  78: F=-123402.408344 eV  dr2=2.67e-6  M=14.000 μB ∫|m|=16.153 μB
SCF converged after 78 iterations
Magnetization: 14.0000 μB (223.0000 up, 209.0000 down)
Absolute magnetization: 16.1144 μB (∫|ρ↑−ρ↓|, with the PAW one-centre terms)
E sigma→0 (E₀):  -123402.408344 eV

Our DFT code, spin-polarised r²SCAN+U with U in eV of Co 6.6, Cu 7.77, polymorph S17, seeded moments: nominal charges (some lines and columns)
Crystal: 36 atoms, lattice volume = 467.837 Å³
Starting moments: Σ|m| = 17.13 μB on 15 of 36 sites
SCF iter   1: dr2=6.21e1  M=16.290 μB ∫|m|=16.338 μB
SCF iter   2: dr2=3.10e1  M=15.257 μB ∫|m|=15.550 μB
SCF iter  15: F=-123357.355816 eV  dr2=5.48e1  M=12.648 μB ∫|m|=12.996 μB
SCF iter  28: F=-123402.660192 eV  dr2=8.05e-8  M=16.000 μB ∫|m|=16.376 μB
SCF converged after 28 iterations
Magnetization: 16.0000 μB (224.0000 up, 208.0000 down)
Absolute magnetization: 16.3218 μB (∫|ρ↑−ρ↓|, with the PAW one-centre terms)
E sigma→0 (E₀):  -123402.660191 eV

Our DFT code, spin-polarised r²SCAN+U with U in eV of Co 6.6, Cu 7.77, polymorph S17, seeded moments: last state (some lines and columns)
Crystal: 36 atoms, lattice volume = 467.837 Å³
Starting moments: Σ|m| = 13.97 μB on 13 of 36 sites
SCF iter   1: dr2=5.26e1  M=14.741 μB ∫|m|=14.965 μB
SCF iter   2: dr2=1.54e1  M=15.581 μB ∫|m|=15.706 μB
SCF iter  13: F=-123402.630285 eV  dr2=6.64e-2  M=16.000 μB ∫|m|=16.394 μB
SCF iter  25: F=-123402.671977 eV  dr2=2.97e-5  M=16.000 μB ∫|m|=16.375 μB
SCF converged after 25 iterations
Magnetization: 16.0000 μB (224.0000 up, 208.0000 down)
Absolute magnetization: 16.3208 μB (∫|ρ↑−ρ↓|, with the PAW one-centre terms)
E sigma→0 (E₀):  -123402.671976 eV

Our DFT code, spin-polarised r²SCAN+U with U in eV of Co 6.53, polymorph S185, seeded moments: free atoms (some lines and columns)
Crystal: 18 atoms, lattice volume = 258.689 Å³
Starting moments: Σ|m| = 9.88 μB on 13 of 18 sites
SCF iter   1: F=-61693.499360 eV  dr2=1.57e1  M=8.000 μB ∫|m|=8.060 μB
SCF iter   2: F=-61693.039970 eV  dr2=1.67e1  M=8.000 μB ∫|m|=8.052 μB
SCF iter  14: F=-61702.080888 eV  dr2=5.62e0  M=7.717 μB ∫|m|=7.855 μB
SCF iter  27: F=-61706.722990 eV  dr2=1.07e-6  M=4.000 μB ∫|m|=7.383 μB
SCF converged after 27 iterations
Magnetization: 4.0000 μB (110.0000 up, 106.0000 down)
Absolute magnetization: 7.3886 μB (∫|ρ↑−ρ↓|, with the PAW one-centre terms)
E sigma→0 (E₀):  -61706.719116 eV

Our DFT code, spin-polarised r²SCAN+U with U in eV of Co 6.53, polymorph S185, seeded moments: nominal charges (some lines and columns)
Crystal: 18 atoms, lattice volume = 258.689 Å³
Starting moments: Σ|m| = 9.48 μB on 13 of 18 sites
SCF iter   1: dr2=1.05e1  M=8.000 μB ∫|m|=8.068 μB
SCF iter   2: dr2=5.45e0  M=8.000 μB ∫|m|=8.044 μB
SCF iter  10: F=-61704.897565 eV  dr2=1.59e-1  M=8.000 μB ∫|m|=8.105 μB
SCF iter  19: F=-61706.722991 eV  dr2=2.30e-7  M=4.000 μB ∫|m|=7.383 μB
SCF converged after 19 iterations
Magnetization: 4.0000 μB (110.0000 up, 106.0000 down)
Absolute magnetization: 7.3886 μB (∫|ρ↑−ρ↓|, with the PAW one-centre terms)
E sigma→0 (E₀):  -61706.719115 eV

Our DFT code, spin-polarised r²SCAN+U with U in eV of Co 6.53, polymorph S185, seeded moments: last state (some lines and columns)
Crystal: 18 atoms, lattice volume = 258.689 Å³
Starting moments: Σ|m| = 6.35 μB on 8 of 18 sites
SCF iter   1: dr2=2.00e1  M=4.966 μB ∫|m|=6.037 μB
SCF iter   2: dr2=5.97e0  M=4.565 μB ∫|m|=6.553 μB
SCF iter  11: F=-61706.710601 eV  dr2=3.10e-2  M=4.000 μB ∫|m|=7.329 μB
SCF iter  20: F=-61706.722976 eV  dr2=1.43e-5  M=4.000 μB ∫|m|=7.384 μB
SCF converged after 20 iterations
Magnetization: 4.0000 μB (110.0000 up, 106.0000 down)
Absolute magnetization: 7.3904 μB (∫|ρ↑−ρ↓|, with the PAW one-centre terms)
E sigma→0 (E₀):  -61706.719115 eV

Our DFT code, spin-polarised r²SCAN+U with U in eV of Co 6.16, Cu 8.16, polymorph S19, seeded moments: free atoms (some lines and columns)
Crystal: 54 atoms, lattice volume = 708.408 Å³
Starting moments: Σ|m| = 26.91 μB on 18 of 54 sites
SCF iter   1: F=-184871.588006 eV  dr2=2.46e2  M=21.380 μB ∫|m|=22.455 μB
SCF iter   2: F=-185009.443115 eV  dr2=1.04e2  M=22.679 μB ∫|m|=23.479 μB
SCF iter  13: F=-185081.800549 eV  dr2=2.54e1  M=20.085 μB ∫|m|=23.036 μB
SCF iter  24: F=-185102.479483 eV  dr2=1.45e-5  M=21.772 μB ∫|m|=24.235 μB
SCF converged after 24 iterations
Magnetization: 21.7722 μB (334.8861 up, 313.1139 down)
Absolute magnetization: 24.1658 μB (∫|ρ↑−ρ↓|, with the PAW one-centre terms)
E sigma→0 (E₀):  -185102.474005 eV

Our DFT code, spin-polarised r²SCAN+U with U in eV of Co 6.16, Cu 8.16, polymorph S19, seeded moments: nominal charges (some lines and columns)
Crystal: 54 atoms, lattice volume = 708.408 Å³
Starting moments: Σ|m| = 23.71 μB on 13 of 54 sites
SCF iter   1: dr2=9.07e1  M=22.667 μB ∫|m|=23.266 μB
SCF iter   2: dr2=4.48e1  M=22.775 μB ∫|m|=23.245 μB
SCF iter  17: F=-185088.717481 eV  dr2=1.25e1  M=20.175 μB ∫|m|=21.680 μB
SCF iter  32: F=-185102.880614 eV  dr2=8.15e-7  M=21.754 μB ∫|m|=24.230 μB
SCF converged after 32 iterations
Magnetization: 21.7540 μB (334.8770 up, 313.1230 down)
Absolute magnetization: 24.1609 μB (∫|ρ↑−ρ↓|, with the PAW one-centre terms)
E sigma→0 (E₀):  -185102.875293 eV

Our DFT code, spin-polarised r²SCAN+U with U in eV of Co 6.16, Cu 8.16, polymorph S19, seeded moments: last state (some lines and columns)
Crystal: 54 atoms, lattice volume = 708.408 Å³
Starting moments: Σ|m| = 21.85 μB on 22 of 54 sites
SCF iter   1: dr2=8.23e1  M=22.666 μB ∫|m|=23.106 μB
SCF iter   2: dr2=2.30e1  M=24.000 μB ∫|m|=24.280 μB
SCF iter  13: F=-185102.711721 eV  dr2=2.50e-1  M=23.905 μB ∫|m|=24.525 μB
SCF iter  24: F=-185102.912372 eV  dr2=3.46e-6  M=23.752 μB ∫|m|=24.405 μB
SCF converged after 24 iterations
Magnetization: 23.7516 μB (335.8758 up, 312.1242 down)
Absolute magnetization: 24.3236 μB (∫|ρ↑−ρ↓|, with the PAW one-centre terms)
E sigma→0 (E₀):  -185102.907024 eV
